# Powder patterns and thermal motion: Rb3Li2Tl2Ag2Sb9O27, polymorph S10

DFT here is VASP in r²SCAN+rVV10.

The nominal charges in Rb3Li2Tl2Ag2Sb9O27 are Rb +1, Li +1, Tl +1, Ag +1, Sb +5 and O -2.

Conventional cell of polymorph S10 at 300 K, from DFT's static cell and the learned potential's expansion by zero-point and thermal motion together
| Space group | a (Å) | b | c | α (°) | β | γ |
| --- | --- | --- | --- | --- | --- | --- |
| P1 | 8.455 | 9.104 | 9.597 | 87.3 | 81.3 | 65.3 |

Its highest X-ray peaks from 2θ = 3.1° to 70°, simulated for a wavelength of 1.5406 Å and lines 0.12° wide, each given by the reflection that adds the most at its top, and how far the learned potential's own cell would shift that
| h k l | d (Å) | 2θ (°) | Peak's height (highest = 100) | Shift in 2θ (°) |
| --- | --- | --- | --- | --- |
| 1 0 1 | 6.401 | 13.82 | 31 | 0.00 |
| 2 0 −1 | 3.364 | 26.48 | 100 | 0.12 |
| 2 0 2 | 3.201 | 27.85 | 67 | 0.00 |
| 0 0 3 | 3.162 | 28.20 | 91 | 0.19 |
| 2 3 1 | 2.819 | 31.72 | 35 | 0.22 |
| 0 3 −1 | 2.660 | 33.67 | 37 | 0.11 |

Mean square displacements in S10 at 300 K, in the learned potential (Å²)
| Li | O | Rb | Ag | Sb | Tl |
| --- | --- | --- | --- | --- | --- |
| 0.0121 | 0.0081 | 0.0175 | 0.0206 | 0.0051 | 0.0261 |

Limits and warnings
Texture, absorption, anomalous scattering and diffuse scattering are left out.
With the force constants interpolated between the supercell's own wave vectors, S10 has imaginary modes down to 0.53i THz, which are left out of any sum that meets them. At q = (−1/12, 1/6, 1/12) in the conventional cell's reciprocal axes, interpolation gives 0.52i THz, and a supercell that holds that wave vector gives 0.36 THz. So that mode is an artefact of the interpolation. False softness tends to overstate the atoms' thermal motion, and makes other values that hang on the lowest modes less sure.
For Tl in S10 45% of the rms force isn't harmonic at 300 K, so that element's motion is rough from there.
No separate long-range electric term is added to the phonons, so the splitting of longitudinal from transverse optical modes is missing at Γ and rough near it.
